# Phonons of VPo2 in DFT: SrVPo3

Calculated with VASP (r²SCAN+rVV10) and phonopy.

## The displacements

| Run | Atom | Displacement (Å) | Energy above the undisplaced cell (meV) | Restoring force over displacement (eV/Å²) | Electronic steps |
| --- | --- | --- | --- | --- | --- |
| 1 | V 1 | 0.0115 −0.0115 −0.0115 | 1.40 | 6.907 | 34 |
| 2 | Po 17 | 0.0115 −0.0115 −0.0115 | 1.27 | 6.008 | 34 |
| 3 | Po 17 | −0.0115 0.0115 0.0115 | 1.16 | 6.082 | 34 |
| 4 | V 1 | −0.0115 0.0115 0.0115 | 1.40 | 6.905 | 34 |

## The run that the report quotes

```
DAV:  28    -0.214794926798E+04   -0.21563E-04   -0.23139E-04 11872   0.293E-02    0.161E-03
DAV:  29    -0.214794928063E+04   -0.12652E-04   -0.12690E-04 11632   0.210E-02    0.948E-04
DAV:  30    -0.214794928820E+04   -0.75652E-05   -0.70060E-05 11520   0.178E-02    0.829E-04
DAV:  31    -0.214794929257E+04   -0.43755E-05   -0.38732E-05 11520   0.134E-02    0.860E-04
DAV:  32    -0.214794929541E+04   -0.28345E-05   -0.21629E-05 11464   0.123E-02    0.441E-04
DAV:  33    -0.214794929710E+04   -0.16973E-05   -0.12308E-05 11384   0.936E-03    0.411E-04
DAV:  34    -0.214794929775E+04   -0.64276E-06   -0.68318E-06 11272   0.932E-03
   1 F= -.21479493E+04 E0= -.21479493E+04  d E =-.805024E-30  mag=    48.0000
```

```
  FREE ENERGIE OF THE ION-ELECTRON SYSTEM (eV)
  ---------------------------------------------------
  free  energy   TOTEN  =     -2147.94929775 eV

  energy  without entropy=    -2147.94929775  energy(sigma->0) =    -2147.94929775
 POSITION                                       TOTAL-FORCE (eV/Angst)
 -----------------------------------------------------------------------------------
      0.01155     -0.01155     -0.01155        -0.083357      0.077928      0.077972
      7.00189      0.00000      0.00000         0.001371     -0.000459      0.000150
      0.00000      7.00189      0.00000         0.000629     -0.000636     -0.000561
      0.00000      0.00000     -7.00189         0.001299     -0.001315     -0.002062
     -3.50095      7.00189     -3.50095        -0.000439     -0.000162      0.000915
      3.50095      7.00189     -3.50095         0.001333      0.000780      0.000136
      3.50095      7.00189      3.50095        -0.000587     -0.000168      0.000900
      3.50095      0.00000     -3.50095         0.001321      0.000828      0.000112
      3.50095      3.50095      0.00000        -0.001936      0.000996      0.001342
      3.50095     -3.50095     -7.00189         0.000871     -0.000707      0.000330
     -3.50095      3.50095     -7.00189         0.000760     -0.000822      0.000278
      3.50095      3.50095     -7.00189        -0.002100      0.001058      0.001424
      7.00189     -3.50095     -3.50095        -0.000745     -0.000571     -0.000534
      7.00189      3.50095      3.50095        -0.000691     -0.000627     -0.000570
      7.00190      3.50095     -3.50095         0.000211      0.000197      0.001188
      0.00000      3.50095     -3.50095         0.000214      0.000256      0.001194
      2.63614      2.63614      2.63614         0.004734      0.005162      0.005131
      9.63804      2.63614      2.63614         0.004754      0.005168      0.005254
      2.63614      9.63804      2.63614         0.005082      0.005308      0.004942
      2.63614      2.63614     -4.36575         0.005106      0.004660      0.004822
      0.86480      4.36575     -7.86670        -0.004924     -0.005004      0.005022
      0.86480     11.36765     -0.86480         0.012458     -0.042859     -0.013816
      7.86670      4.36575     -0.86480        -0.005193     -0.004829      0.004254
      0.86480      4.36575     -0.86480        -0.007382     -0.005407      0.007443
     -0.86480      7.86670     -2.63614         0.005055     -0.004958     -0.004877
     -0.86480      0.86480     -9.63804         0.004022     -0.003816     -0.009177
     -0.86480      0.86480     -2.63614         0.008568     -0.008523     -0.012930
      6.13709      0.86480     -2.63614         0.005472     -0.004792     -0.005621
      4.36575      6.13709      0.86480        -0.004799      0.005113     -0.005242
      4.36575     -0.86480     -6.13709        -0.004751      0.004439     -0.005415
     -2.63614      6.13709     -6.13709        -0.002915      0.004154     -0.004367
      4.36575      6.13709     -6.13709         0.015889      0.006307     -0.017037
      4.36575      4.36575      4.36575        -0.005225     -0.004791     -0.004728
      4.36575     -2.63614     -2.63614        -0.005285     -0.004770     -0.004646
     -2.63614      4.36575     -2.63614        -0.004885     -0.004731     -0.005039
      4.36575      4.36575     -2.63614        -0.004873     -0.005446     -0.005112
      6.13709      2.63614      0.86480         0.005019      0.005000     -0.005022
      6.13709     -4.36575     -6.13709         0.021310     -0.029840     -0.022692
     -0.86480      2.63614     -6.13709         0.004803      0.005160     -0.005754
      6.13709      2.63614     -6.13709         0.002524      0.004499     -0.002394
      7.86670     -0.86480     -4.36575        -0.004993      0.005079      0.005105
      0.86480     -0.86480     -4.36575        -0.005905      0.006176      0.000772
      0.86480     -0.86480    -11.36765        -0.001405      0.001395     -0.003141
      0.86480      6.13709     -4.36575        -0.004560      0.005226      0.004296
      2.63614      0.86480     -7.86670         0.005158     -0.004980      0.004888
      2.63614      7.86670     -0.86480         0.005259     -0.005542      0.004613
      9.63804      0.86480     -0.86480         0.006960     -0.005823      0.005567
      2.63614      0.86480     -0.86480         0.026772     -0.003313     -0.007312
 -----------------------------------------------------------------------------------
    total drift:                                0.000233     -0.000354     -0.000045
```

## Frequencies at the wave vectors that the supercell holds, in THz

(0.500, 0.000, 0.500): 1.57 1.57 1.57 1.57 1.89 1.89 1.89 1.89 2.03 2.03 2.03 2.03 2.51 2.51 2.51 2.51 2.63 2.63 2.63 2.63 3.80 3.80 3.80 3.80 5.70 5.70 5.70 5.70 6.02 6.02 6.02 6.02 6.09 6.09 6.09 6.09
